# A swap for F1-2: Ca2Mn2Al6Fe5HgO20

Its self-consistent runs, the preliminary ones and those for corrections included. Energies and band edges depend on the program, functional, cutoff and k-points
| Program | Functional | Cutoff (eV) | Cell | Å³/atom | k-points | Energy (eV) | Pressure (GPa) | Largest force (eV/Å) |
| --- | --- | --- | --- | --- | --- | --- | --- | --- |
| Our DFT code | r2scan+rvv10 (spin) | 500 | Ca2Hg1Mn2Fe5Al6O20 | 11.485 | 14 | −62340.42287 | −0.999 | 0.8623 |
| Our DFT code | r2scan+rvv10 (spin) | 500 | Ca2Hg1Mn2Fe5Al6O20 | 11.383 | 26 | −62340.53871 | 0.000 | 0.0041 |
| Our DFT code | r2scan+rvv10 (spin) | 500 | Ca2Hg1Mn2Fe5Al6O20 | 11.383 | 68 | −62340.53881 | 0.000 | 0.0041 |
| Our DFT code | r2scan+rvv10 (spin) | 500 | Ca2Hg1Mn2Fe5Al6O20 | 11.383 | 58 | −62340.53878 | 0.000 | 0.0041 |
| Our DFT code | r2scan+rvv10 (spin) | 500 | Ca6Hg3Mn6Al18Fe15O60 | 11.383 | 7 | −187021.62986 | −0.040 | 0.0203 |
| Our DFT code | r2scan+rvv10 (spin) | 500 | Ca6Hg3Mn6Al18Fe15O60 | 11.383 | 7 | −187021.51854 | −0.016 | 0.3290 |
| Our DFT code | r2scan+rvv10 (spin) | 500 | Ca6Hg3Al18Mn6Fe15O60 | 11.383 | 7 | −187021.52737 | −0.054 | 0.0049 |
| Our DFT code | r2scan+rvv10 (spin) | 500 | Ca6Hg3Al18Mn6Fe15O60 | 11.383 | 7 | −187021.49056 | −0.052 | 0.4510 |
| Our DFT code | r2scan+rvv10 (spin) | 500 | Ca6Hg3Mn6Al18Fe15O60 | 11.383 | 7 | −187021.60316 | −0.013 | 0.0198 |
| Our DFT code | r2scan+rvv10 (spin) | 500 | Ca6Hg3Mn6Al18Fe15O60 | 11.383 | 7 | −187021.48801 | 0.013 | 0.3282 |
| Our DFT code | r2scan+rvv10 (spin) | 500 | Ca6Hg3Mn6Al18Fe15O60 | 11.383 | 7 | −187021.60316 | −0.013 | 0.0197 |
| Our DFT code | r2scan+rvv10 (spin) | 500 | Ca2Hg1Mn2Fe5Al6O20 | 11.383 | 62 | −62340.53878 | 0.000 | 0.0041 |
| Our DFT code | r2scan+rvv10 (spin) | 500 | Ca2Hg1Mn2Fe5Al6O20 | 11.383 | 58 | −62340.53878 |  |  |
| Our DFT code | r2scan+rvv10 (spin) | 500 | Ca2Hg1Mn2Fe5Al6O20 | 11.383 | 19 | −62340.53883 | 0.000 | 0.0041 |
| Our DFT code | r2scan+rvv10 (spin) | 500 | Ca6Hg3Mn6Al18Fe15O60 | 11.383 | 22 | −187021.63002 | −0.040 | 0.0203 |
| Our DFT code | r2scan+rvv10 (spin) | 500 | Ca6Hg3Mn6Al18Fe15O60 | 11.383 | 22 | −187021.60348 | −0.013 | 0.0196 |
| Our DFT code | r2scan+rvv10 (spin) | 500 | Ca6Hg3Al18Mn6Fe15O60 | 11.383 | 22 | −187021.52752 | −0.054 | 0.0050 |
| Our DFT code | r2scan+rvv10 (spin) | 500 | Ca6Hg3Mn6Fe15Al18O60 | 11.383 | 7 | −187021.61647 | 0.004 | 0.0092 |
